# Phonons of S2 in DFT: Zr5Po4F12

Calculated with VASP (r²SCAN+rVV10) and phonopy.

## The displacements

| Run | Atom | Displacement (Å) | Energy above the undisplaced cell (meV) | Restoring force over displacement (eV/Å²) | Electronic steps |
| --- | --- | --- | --- | --- | --- |
| 1 | F 1 | 0.0200 0.0000 0.0000 | 0.60 | 3.109 | 13 |
| 2 | F 1 | −0.0089 0.0179 0.0000 | 1.44 | 6.796 | 13 |
| 3 | F 1 | −0.0027 −0.0048 0.0192 | 2.69 | 14.468 | 13 |
| 4 | F 2 | 0.0200 0.0000 0.0000 | 1.42 | 6.780 | 13 |
| 5 | F 2 | −0.0089 0.0179 0.0000 | 1.22 | 7.446 | 13 |
| 6 | F 2 | −0.0027 −0.0048 0.0192 | 2.22 | 9.024 | 13 |
| 7 | F 3 | 0.0200 0.0000 0.0000 | 0.83 | 4.014 | 13 |
| 8 | F 3 | −0.0089 0.0179 0.0000 | 1.38 | 5.420 | 13 |
| 9 | F 3 | −0.0027 −0.0048 0.0192 | 3.25 | 12.547 | 13 |
| 10 | F 4 | 0.0200 0.0000 0.0000 | 0.69 | 3.924 | 13 |
| 11 | F 4 | −0.0089 0.0179 0.0000 | 1.45 | 7.761 | 13 |
| 12 | F 4 | −0.0027 −0.0048 0.0192 | 1.64 | 8.600 | 13 |
| 13 | F 5 | 0.0200 0.0000 0.0000 | 0.96 | 4.977 | 13 |
| 14 | F 5 | −0.0089 0.0179 0.0000 | 1.15 | 4.509 | 13 |
| 15 | F 5 | −0.0027 −0.0048 0.0192 | 2.32 | 12.661 | 13 |
| 16 | F 6 | 0.0200 0.0000 0.0000 | 3.23 | 16.356 | 13 |
| 17 | F 6 | −0.0089 0.0179 0.0000 | 1.25 | 6.226 | 13 |
| 18 | F 6 | −0.0027 −0.0048 0.0192 | 0.55 | 2.898 | 13 |
| 19 | F 7 | 0.0200 0.0000 0.0000 | 0.97 | 4.277 | 13 |
| 20 | F 7 | −0.0089 0.0179 0.0000 | 1.68 | 8.767 | 13 |
| 21 | F 7 | −0.0027 −0.0048 0.0192 | 2.17 | 10.996 | 13 |
| 22 | F 8 | 0.0200 0.0000 0.0000 | 3.31 | 16.860 | 13 |
| 23 | F 8 | −0.0089 0.0179 0.0000 | 0.93 | 7.262 | 13 |
| 24 | F 8 | −0.0027 −0.0048 0.0192 | 0.57 | 3.362 | 13 |
| 25 | F 9 | 0.0200 0.0000 0.0000 | 1.81 | 9.337 | 13 |
| 26 | F 9 | −0.0089 0.0179 0.0000 | 1.59 | 6.435 | 13 |
| 27 | F 9 | −0.0027 −0.0048 0.0192 | 2.43 | 12.496 | 13 |
| 28 | F 10 | 0.0200 0.0000 0.0000 | 0.95 | 4.000 | 13 |
| 29 | F 10 | −0.0089 0.0179 0.0000 | 2.53 | 12.584 | 13 |
| 30 | F 10 | −0.0027 −0.0048 0.0192 | 0.86 | 4.945 | 13 |
| 31 | F 11 | 0.0200 0.0000 0.0000 | 2.72 | 13.435 | 13 |
| 32 | F 11 | −0.0089 0.0179 0.0000 | 2.25 | 11.461 | 13 |
| 33 | F 11 | −0.0027 −0.0048 0.0192 | 0.96 | 4.910 | 13 |
| 34 | F 12 | 0.0200 0.0000 0.0000 | 0.89 | 4.959 | 13 |
| 35 | F 12 | −0.0089 0.0179 0.0000 | 2.00 | 7.972 | 13 |
| 36 | F 12 | −0.0027 −0.0048 0.0192 | 2.44 | 12.115 | 13 |
| 37 | F 13 | 0.0200 0.0000 0.0000 | 0.64 | 3.087 | 13 |
| 38 | F 13 | −0.0089 0.0179 0.0000 | 1.31 | 6.237 | 13 |
| 39 | F 13 | −0.0027 −0.0048 0.0192 | 2.69 | 14.962 | 13 |
| 40 | F 14 | 0.0200 0.0000 0.0000 | 3.18 | 15.548 | 13 |
| 41 | F 14 | −0.0089 0.0179 0.0000 | 1.37 | 6.129 | 13 |
| 42 | F 14 | −0.0027 −0.0048 0.0192 | 0.19 | 5.467 | 13 |
| 43 | F 15 | 0.0200 0.0000 0.0000 | 0.92 | 4.025 | 13 |
| 44 | F 15 | −0.0089 0.0179 0.0000 | 0.94 | 5.175 | 13 |
| 45 | F 15 | −0.0027 −0.0048 0.0192 | 3.23 | 13.248 | 13 |
| 46 | F 16 | 0.0200 0.0000 0.0000 | 0.89 | 3.966 | 13 |
| 47 | F 16 | −0.0089 0.0179 0.0000 | 1.19 | 6.912 | 13 |
| 48 | F 16 | −0.0027 −0.0048 0.0192 | 1.44 | 8.013 | 13 |
| 49 | F 17 | 0.0200 0.0000 0.0000 | 0.73 | 4.276 | 13 |
| 50 | F 17 | −0.0089 0.0179 0.0000 | 2.02 | 9.838 | 13 |
| 51 | F 17 | −0.0027 −0.0048 0.0192 | 2.86 | 14.573 | 13 |
| 52 | F 18 | 0.0200 0.0000 0.0000 | 2.29 | 11.418 | 13 |
| 53 | F 18 | −0.0089 0.0179 0.0000 | 2.03 | 10.220 | 13 |
| 54 | F 18 | −0.0027 −0.0048 0.0192 | 0.61 | 3.064 | 13 |
| 55 | F 19 | 0.0200 0.0000 0.0000 | 0.93 | 4.320 | 13 |
| 56 | F 19 | −0.0089 0.0179 0.0000 | 1.78 | 9.103 | 13 |
| 57 | F 19 | −0.0027 −0.0048 0.0192 | 2.30 | 10.993 | 13 |
| 58 | F 20 | 0.0200 0.0000 0.0000 | 3.28 | 16.155 | 13 |
| 59 | F 20 | −0.0089 0.0179 0.0000 | 1.40 | 8.569 | 13 |
| 60 | F 20 | −0.0027 −0.0048 0.0192 | 0.43 | 3.218 | 13 |
| 61 | F 21 | 0.0200 0.0000 0.0000 | 1.58 | 7.640 | 13 |
| 62 | F 21 | −0.0089 0.0179 0.0000 | 1.44 | 5.113 | 13 |
| 63 | F 21 | −0.0027 −0.0048 0.0192 | 0.79 | 3.473 | 13 |
| 64 | F 22 | 0.0200 0.0000 0.0000 | 0.67 | 3.964 | 13 |
| 65 | F 22 | −0.0089 0.0179 0.0000 | 2.68 | 12.852 | 13 |
| 66 | F 22 | −0.0027 −0.0048 0.0192 | 0.97 | 5.224 | 13 |
| 67 | F 23 | 0.0200 0.0000 0.0000 | 0.94 | 4.220 | 13 |
| 68 | F 23 | −0.0089 0.0179 0.0000 | 2.23 | 11.070 | 13 |
| 69 | F 23 | −0.0027 −0.0048 0.0192 | 2.91 | 14.188 | 13 |
| 70 | F 24 | 0.0200 0.0000 0.0000 | 3.43 | 17.460 | 13 |
| 71 | F 24 | −0.0089 0.0179 0.0000 | 1.82 | 7.522 | 13 |
| 72 | F 24 | −0.0027 −0.0048 0.0192 | 0.59 | 5.837 | 13 |
| 73 | Zr 25 | 0.0200 0.0000 0.0000 | 1.82 | 8.513 | 13 |
| 74 | Zr 25 | −0.0089 0.0179 0.0000 | 2.02 | 9.433 | 13 |
| 75 | Zr 25 | −0.0027 −0.0048 0.0192 | 2.37 | 9.352 | 13 |
| 76 | Zr 26 | 0.0200 0.0000 0.0000 | 4.34 | 22.028 | 13 |
| 77 | Zr 26 | −0.0089 0.0179 0.0000 | 3.02 | 18.467 | 13 |
| 78 | Zr 26 | −0.0027 −0.0048 0.0192 | 4.72 | 18.644 | 13 |
| 79 | Zr 27 | 0.0200 0.0000 0.0000 | 4.68 | 24.029 | 13 |
| 80 | Zr 27 | −0.0089 0.0179 0.0000 | 5.16 | 25.662 | 13 |
| 81 | Zr 27 | −0.0027 −0.0048 0.0192 | 5.98 | 28.145 | 13 |
| 82 | Zr 28 | 0.0200 0.0000 0.0000 | 3.42 | 16.760 | 13 |
| 83 | Zr 28 | −0.0089 0.0179 0.0000 | 3.05 | 15.253 | 13 |
| 84 | Zr 28 | −0.0027 −0.0048 0.0192 | 5.24 | 28.404 | 13 |
| 85 | Zr 29 | 0.0200 0.0000 0.0000 | 4.49 | 20.746 | 13 |
| 86 | Zr 29 | −0.0089 0.0179 0.0000 | 2.96 | 12.968 | 13 |
| 87 | Zr 29 | −0.0027 −0.0048 0.0192 | 2.82 | 14.627 | 13 |
| 88 | Zr 30 | 0.0200 0.0000 0.0000 | 0.92 | 8.440 | 13 |
| 89 | Zr 30 | −0.0089 0.0179 0.0000 | 2.48 | 9.027 | 13 |
| 90 | Zr 30 | −0.0027 −0.0048 0.0192 | 2.65 | 9.395 | 13 |
| 91 | Zr 31 | 0.0200 0.0000 0.0000 | 4.51 | 22.134 | 13 |
| 92 | Zr 31 | −0.0089 0.0179 0.0000 | 4.29 | 25.077 | 13 |
| 93 | Zr 31 | −0.0027 −0.0048 0.0192 | 4.36 | 17.834 | 13 |
| 94 | Zr 32 | 0.0200 0.0000 0.0000 | 4.78 | 23.840 | 13 |
| 95 | Zr 32 | −0.0089 0.0179 0.0000 | 4.73 | 23.975 | 13 |
| 96 | Zr 32 | −0.0027 −0.0048 0.0192 | 5.97 | 27.861 | 13 |
| 97 | Zr 33 | 0.0200 0.0000 0.0000 | 3.38 | 17.052 | 13 |
| 98 | Zr 33 | −0.0089 0.0179 0.0000 | 3.36 | 15.771 | 13 |
| 99 | Zr 33 | −0.0027 −0.0048 0.0192 | 5.23 | 28.448 | 13 |
| 100 | Zr 34 | 0.0200 0.0000 0.0000 | 4.01 | 21.439 | 13 |
| 101 | Zr 34 | −0.0089 0.0179 0.0000 | 2.65 | 12.237 | 13 |
| 102 | Zr 34 | −0.0027 −0.0048 0.0192 | 2.45 | 13.050 | 13 |
| 103 | Po 35 | 0.0200 0.0000 0.0000 | 0.91 | 4.255 | 13 |
| 104 | Po 35 | −0.0089 0.0179 0.0000 | 1.54 | 5.949 | 13 |
| 105 | Po 35 | −0.0027 −0.0048 0.0192 | 1.13 | 5.135 | 13 |
| 106 | Po 36 | 0.0200 0.0000 0.0000 | 1.03 | 4.052 | 13 |
| 107 | Po 36 | −0.0089 0.0179 0.0000 | 1.52 | 6.889 | 13 |
| 108 | Po 36 | −0.0027 −0.0048 0.0192 | 1.15 | 5.463 | 13 |
| 109 | Po 37 | 0.0200 0.0000 0.0000 | 1.19 | 5.193 | 13 |
| 110 | Po 37 | −0.0089 0.0179 0.0000 | 1.04 | 6.743 | 13 |
| 111 | Po 37 | −0.0027 −0.0048 0.0192 | 0.60 | 5.756 | 13 |
| 112 | Po 38 | 0.0200 0.0000 0.0000 | 0.75 | 4.258 | 13 |
| 113 | Po 38 | −0.0089 0.0179 0.0000 | 0.50 | 5.990 | 13 |
| 114 | Po 38 | −0.0027 −0.0048 0.0192 | 0.19 | 4.662 | 13 |
| 115 | Po 39 | 0.0200 0.0000 0.0000 | 0.64 | 3.598 | 13 |
| 116 | Po 39 | −0.0089 0.0179 0.0000 | 0.57 | 4.886 | 13 |
| 117 | Po 39 | −0.0027 −0.0048 0.0192 | 0.97 | 4.171 | 13 |
| 118 | Po 40 | 0.0200 0.0000 0.0000 | 0.73 | 4.306 | 13 |
| 119 | Po 40 | −0.0089 0.0179 0.0000 | 1.39 | 7.348 | 13 |
| 120 | Po 40 | −0.0027 −0.0048 0.0192 | 1.20 | 6.278 | 13 |
| 121 | Po 41 | 0.0200 0.0000 0.0000 | 1.24 | 5.154 | 13 |
| 122 | Po 41 | −0.0089 0.0179 0.0000 | 1.05 | 6.490 | 13 |
| 123 | Po 41 | −0.0027 −0.0048 0.0192 | 0.40 | 5.369 | 13 |
| 124 | Po 42 | 0.0200 0.0000 0.0000 | 0.63 | 3.040 | 13 |
| 125 | Po 42 | −0.0089 0.0179 0.0000 | 0.75 | 4.200 | 13 |
| 126 | Po 42 | −0.0027 −0.0048 0.0192 | 1.05 | 5.646 | 13 |
| 127 | F 1 | −0.0200 0.0000 0.0000 | 0.65 | 3.094 | 13 |
| 128 | F 1 | 0.0089 −0.0179 0.0000 | 1.32 | 7.008 | 13 |
| 129 | F 1 | 0.0027 0.0048 −0.0192 | 2.86 | 13.269 | 13 |
| 130 | F 2 | −0.0200 0.0000 0.0000 | 1.31 | 6.807 | 13 |
| 131 | F 2 | 0.0089 −0.0179 0.0000 | 1.68 | 7.071 | 13 |
| 132 | F 2 | 0.0027 0.0048 −0.0192 | 1.45 | 9.335 | 13 |
| 133 | F 3 | −0.0200 0.0000 0.0000 | 0.79 | 3.989 | 13 |
| 134 | F 3 | 0.0089 −0.0179 0.0000 | 0.80 | 5.348 | 13 |
| 135 | F 3 | 0.0027 0.0048 −0.0192 | 1.98 | 13.653 | 13 |
| 136 | F 4 | −0.0200 0.0000 0.0000 | 0.87 | 3.886 | 13 |
| 137 | F 4 | 0.0089 −0.0179 0.0000 | 1.60 | 7.460 | 13 |
| 138 | F 4 | 0.0027 0.0048 −0.0192 | 1.95 | 9.191 | 13 |
| 139 | F 5 | −0.0200 0.0000 0.0000 | 1.02 | 4.960 | 13 |
| 140 | F 5 | 0.0089 −0.0179 0.0000 | 0.65 | 4.524 | 13 |
| 141 | F 5 | 0.0027 0.0048 −0.0192 | 2.75 | 12.736 | 13 |
| 142 | F 6 | −0.0200 0.0000 0.0000 | 3.31 | 16.346 | 13 |
| 143 | F 6 | 0.0089 −0.0179 0.0000 | 1.25 | 6.214 | 13 |
| 144 | F 6 | 0.0027 0.0048 −0.0192 | 0.63 | 2.915 | 13 |
| 145 | F 7 | −0.0200 0.0000 0.0000 | 0.73 | 4.266 | 13 |
| 146 | F 7 | 0.0089 −0.0179 0.0000 | 1.78 | 8.532 | 13 |
| 147 | F 7 | 0.0027 0.0048 −0.0192 | 2.33 | 11.497 | 13 |
| 148 | F 8 | −0.0200 0.0000 0.0000 | 3.44 | 16.897 | 13 |
| 149 | F 8 | 0.0089 −0.0179 0.0000 | 2.03 | 7.541 | 13 |
| 150 | F 8 | 0.0027 0.0048 −0.0192 | 0.75 | 3.237 | 13 |
| 151 | F 9 | −0.0200 0.0000 0.0000 | 1.91 | 9.296 | 13 |
| 152 | F 9 | 0.0089 −0.0179 0.0000 | 1.01 | 6.573 | 13 |
| 153 | F 9 | 0.0027 0.0048 −0.0192 | 2.49 | 12.062 | 13 |
| 154 | F 10 | −0.0200 0.0000 0.0000 | 0.66 | 4.044 | 13 |
| 155 | F 10 | 0.0089 −0.0179 0.0000 | 2.56 | 12.902 | 13 |
| 156 | F 10 | 0.0027 0.0048 −0.0192 | 1.12 | 4.914 | 13 |
| 157 | F 11 | −0.0200 0.0000 0.0000 | 2.66 | 13.468 | 13 |
| 158 | F 11 | 0.0089 −0.0179 0.0000 | 2.26 | 11.063 | 13 |
| 159 | F 11 | 0.0027 0.0048 −0.0192 | 1.02 | 4.994 | 13 |
| 160 | F 12 | −0.0200 0.0000 0.0000 | 1.10 | 4.979 | 13 |
| 161 | F 12 | 0.0089 −0.0179 0.0000 | 1.24 | 8.170 | 13 |
| 162 | F 12 | 0.0027 0.0048 −0.0192 | 2.45 | 12.395 | 13 |
| 163 | F 13 | −0.0200 0.0000 0.0000 | 0.61 | 3.107 | 13 |
| 164 | F 13 | 0.0089 −0.0179 0.0000 | 1.22 | 6.452 | 13 |
| 165 | F 13 | 0.0027 0.0048 −0.0192 | 3.04 | 13.628 | 13 |
| 166 | F 14 | −0.0200 0.0000 0.0000 | 3.04 | 15.538 | 13 |
| 167 | F 14 | 0.0089 −0.0179 0.0000 | 1.08 | 6.083 | 13 |
| 168 | F 14 | 0.0027 0.0048 −0.0192 | 1.98 | 5.317 | 13 |
| 169 | F 15 | −0.0200 0.0000 0.0000 | 0.67 | 3.982 | 13 |
| 170 | F 15 | 0.0089 −0.0179 0.0000 | 1.12 | 5.166 | 13 |
| 171 | F 15 | 0.0027 0.0048 −0.0192 | 2.32 | 14.571 | 13 |
| 172 | F 16 | −0.0200 0.0000 0.0000 | 0.68 | 3.925 | 13 |
| 173 | F 16 | 0.0089 −0.0179 0.0000 | 1.53 | 6.698 | 13 |
| 174 | F 16 | 0.0027 0.0048 −0.0192 | 1.87 | 8.479 | 13 |
| 175 | F 17 | −0.0200 0.0000 0.0000 | 0.99 | 4.376 | 13 |
| 176 | F 17 | 0.0089 −0.0179 0.0000 | 1.93 | 9.898 | 13 |
| 177 | F 17 | 0.0027 0.0048 −0.0192 | 3.01 | 14.726 | 13 |
| 178 | F 18 | −0.0200 0.0000 0.0000 | 2.26 | 11.360 | 13 |
| 179 | F 18 | 0.0089 −0.0179 0.0000 | 2.14 | 10.688 | 13 |
| 180 | F 18 | 0.0027 0.0048 −0.0192 | 0.60 | 3.018 | 13 |
| 181 | F 19 | −0.0200 0.0000 0.0000 | 0.80 | 4.329 | 13 |
| 182 | F 19 | 0.0089 −0.0179 0.0000 | 1.83 | 8.955 | 13 |
| 183 | F 19 | 0.0027 0.0048 −0.0192 | 2.21 | 11.569 | 13 |
| 184 | F 20 | −0.0200 0.0000 0.0000 | 3.17 | 16.123 | 13 |
| 185 | F 20 | 0.0089 −0.0179 0.0000 | 2.10 | 8.944 | 13 |
| 186 | F 20 | 0.0027 0.0048 −0.0192 | 0.85 | 3.214 | 13 |
| 187 | F 21 | −0.0200 0.0000 0.0000 | 1.47 | 7.664 | 13 |
| 188 | F 21 | 0.0089 −0.0179 0.0000 | 0.56 | 4.942 | 13 |
| 189 | F 21 | 0.0027 0.0048 −0.0192 | 0.60 | 3.467 | 13 |
| 190 | F 22 | −0.0200 0.0000 0.0000 | 0.91 | 3.974 | 13 |
| 191 | F 22 | 0.0089 −0.0179 0.0000 | 2.34 | 12.301 | 13 |
| 192 | F 22 | 0.0027 0.0048 −0.0192 | 1.10 | 5.150 | 13 |
| 193 | F 23 | −0.0200 0.0000 0.0000 | 0.73 | 4.170 | 13 |
| 194 | F 23 | 0.0089 −0.0179 0.0000 | 2.14 | 10.829 | 13 |
| 195 | F 23 | 0.0027 0.0048 −0.0192 | 2.76 | 14.153 | 13 |
| 196 | F 24 | −0.0200 0.0000 0.0000 | 3.55 | 17.475 | 13 |
| 197 | F 24 | 0.0089 −0.0179 0.0000 | 1.22 | 7.691 | 13 |
| 198 | F 24 | 0.0027 0.0048 −0.0192 | 1.74 | 5.796 | 13 |
| 199 | Zr 25 | −0.0200 0.0000 0.0000 | 1.59 | 8.626 | 13 |
| 200 | Zr 25 | 0.0089 −0.0179 0.0000 | 1.71 | 9.185 | 13 |
| 201 | Zr 25 | 0.0027 0.0048 −0.0192 | 1.26 | 8.840 | 13 |
| 202 | Zr 26 | −0.0200 0.0000 0.0000 | 4.44 | 21.964 | 13 |
| 203 | Zr 26 | 0.0089 −0.0179 0.0000 | 4.30 | 18.301 | 13 |
| 204 | Zr 26 | 0.0027 0.0048 −0.0192 | 2.62 | 17.898 | 13 |
| 205 | Zr 27 | −0.0200 0.0000 0.0000 | 4.87 | 23.861 | 13 |
| 206 | Zr 27 | 0.0089 −0.0179 0.0000 | 5.10 | 25.854 | 13 |
| 207 | Zr 27 | 0.0027 0.0048 −0.0192 | 5.40 | 28.524 | 13 |
| 208 | Zr 28 | −0.0200 0.0000 0.0000 | 3.31 | 16.926 | 13 |
| 209 | Zr 28 | 0.0089 −0.0179 0.0000 | 3.04 | 15.335 | 13 |
| 210 | Zr 28 | 0.0027 0.0048 −0.0192 | 6.13 | 28.254 | 13 |
| 211 | Zr 29 | −0.0200 0.0000 0.0000 | 3.81 | 20.930 | 13 |
| 212 | Zr 29 | 0.0089 −0.0179 0.0000 | 2.07 | 12.281 | 13 |
| 213 | Zr 29 | 0.0027 0.0048 −0.0192 | 2.77 | 13.454 | 13 |
| 214 | Zr 30 | −0.0200 0.0000 0.0000 | 2.49 | 8.516 | 13 |
| 215 | Zr 30 | 0.0089 −0.0179 0.0000 | 1.10 | 8.906 | 13 |
| 216 | Zr 30 | 0.0027 0.0048 −0.0192 | 1.03 | 8.953 | 13 |
| 217 | Zr 31 | −0.0200 0.0000 0.0000 | 4.32 | 21.989 | 13 |
| 218 | Zr 31 | 0.0089 −0.0179 0.0000 | 5.71 | 25.005 | 13 |
| 219 | Zr 31 | 0.0027 0.0048 −0.0192 | 2.69 | 17.250 | 13 |
| 220 | Zr 32 | −0.0200 0.0000 0.0000 | 4.72 | 23.757 | 13 |
| 221 | Zr 32 | 0.0089 −0.0179 0.0000 | 4.89 | 24.312 | 13 |
| 222 | Zr 32 | 0.0027 0.0048 −0.0192 | 5.17 | 27.953 | 13 |
| 223 | Zr 33 | −0.0200 0.0000 0.0000 | 3.42 | 16.966 | 13 |
| 224 | Zr 33 | 0.0089 −0.0179 0.0000 | 2.94 | 15.826 | 13 |
| 225 | Zr 33 | 0.0027 0.0048 −0.0192 | 6.14 | 28.263 | 13 |
| 226 | Zr 34 | −0.0200 0.0000 0.0000 | 4.56 | 21.400 | 13 |
| 227 | Zr 34 | 0.0089 −0.0179 0.0000 | 2.20 | 11.864 | 13 |
| 228 | Zr 34 | 0.0027 0.0048 −0.0192 | 2.64 | 12.238 | 13 |
| 229 | Po 35 | −0.0200 0.0000 0.0000 | 0.79 | 4.246 | 13 |
| 230 | Po 35 | 0.0089 −0.0179 0.0000 | 0.80 | 5.790 | 13 |
| 231 | Po 35 | 0.0027 0.0048 −0.0192 | 0.90 | 4.996 | 13 |
| 232 | Po 36 | −0.0200 0.0000 0.0000 | 0.59 | 4.070 | 13 |
| 233 | Po 36 | 0.0089 −0.0179 0.0000 | 1.19 | 6.673 | 13 |
| 234 | Po 36 | 0.0027 0.0048 −0.0192 | 1.03 | 5.409 | 13 |
| 235 | Po 37 | −0.0200 0.0000 0.0000 | 0.91 | 5.279 | 13 |
| 236 | Po 37 | 0.0089 −0.0179 0.0000 | 1.70 | 6.949 | 13 |
| 237 | Po 37 | 0.0027 0.0048 −0.0192 | 1.64 | 5.474 | 13 |
| 238 | Po 38 | −0.0200 0.0000 0.0000 | 0.95 | 4.245 | 13 |
| 239 | Po 38 | 0.0089 −0.0179 0.0000 | 1.93 | 6.240 | 13 |
| 240 | Po 38 | 0.0027 0.0048 −0.0192 | 1.64 | 4.522 | 13 |
| 241 | Po 39 | −0.0200 0.0000 0.0000 | 0.80 | 3.599 | 13 |
| 242 | Po 39 | 0.0089 −0.0179 0.0000 | 1.35 | 4.760 | 13 |
| 243 | Po 39 | 0.0027 0.0048 −0.0192 | 0.67 | 4.033 | 13 |
| 244 | Po 40 | −0.0200 0.0000 0.0000 | 1.00 | 4.304 | 13 |
| 245 | Po 40 | 0.0089 −0.0179 0.0000 | 1.51 | 7.143 | 13 |
| 246 | Po 40 | 0.0027 0.0048 −0.0192 | 1.27 | 6.126 | 13 |
| 247 | Po 41 | −0.0200 0.0000 0.0000 | 0.83 | 5.240 | 13 |
| 248 | Po 41 | 0.0089 −0.0179 0.0000 | 1.56 | 6.608 | 13 |
| 249 | Po 41 | 0.0027 0.0048 −0.0192 | 1.71 | 5.172 | 13 |
| 250 | Po 42 | −0.0200 0.0000 0.0000 | 0.59 | 3.015 | 13 |
| 251 | Po 42 | 0.0089 −0.0179 0.0000 | 0.96 | 4.350 | 13 |
| 252 | Po 42 | 0.0027 0.0048 −0.0192 | 1.16 | 5.413 | 13 |

## The run that the report quotes

```
DAV:   7    -0.908631401312E+03   -0.40096E-04   -0.97882E-04  8320   0.162E-01    0.294E-02
DAV:   8    -0.908631422121E+03   -0.20809E-04   -0.22067E-04  9528   0.623E-02    0.117E-02
DAV:   9    -0.908631432550E+03   -0.10429E-04   -0.44805E-05  6864   0.280E-02    0.546E-03
DAV:  10    -0.908631440600E+03   -0.80509E-05   -0.12318E-05  4328   0.140E-02    0.205E-03
DAV:  11    -0.908631444674E+03   -0.40739E-05   -0.46372E-06  4240   0.107E-02    0.961E-04
DAV:  12    -0.908631446941E+03   -0.22669E-05   -0.18120E-06  3944   0.854E-03    0.485E-04
DAV:  13    -0.908631447964E+03   -0.10225E-05   -0.98043E-07  3792   0.689E-03
   1 F= -.90863145E+03 E0= -.90863145E+03  d E =-.588799E-15
```

```
  FREE ENERGIE OF THE ION-ELECTRON SYSTEM (eV)
  ---------------------------------------------------
  free  energy   TOTEN  =      -908.63144796 eV

  energy  without entropy=     -908.63144796  energy(sigma->0) =     -908.63144796
 POSITION                                       TOTAL-FORCE (eV/Angst)
 -----------------------------------------------------------------------------------
      2.48808      1.51789      1.79570         0.000978     -0.006273     -0.008282
      0.48265      2.21331      7.84910        -0.009311     -0.031981      0.030146
      2.56891      2.83444      9.12326         0.032168     -0.118776      0.156198
      2.31420      1.74851      5.77927         0.003521      0.040176      0.047470
      2.77120      4.56102      5.61564        -0.031889     -0.064245      0.068778
      0.48250      1.06579      3.80973        -0.005105     -0.000896     -0.000181
      2.55402     -0.59864      4.84440        -0.005283     -0.009421      0.000473
      0.48112      0.22165      0.62134         0.002972      0.031648      0.009942
      0.48254      3.55520      5.96621        -0.001559     -0.026677      0.069820
      2.05137      3.23682      3.60249        -0.007547     -0.002216     -0.012027
      4.33969      0.18683      3.19619         0.001942     -0.001664     -0.003106
     -1.80486      4.56110      5.61951         0.005179     -0.019724      0.002917
      6.21187      1.52457      1.78920        -0.000387     -0.005336      0.001539
      0.48550      5.45287      4.28951        -0.011006     -0.007603      0.036089
     -1.60456      2.82587      9.12623        -0.002478     -0.003495     -0.027785
     -1.34894      1.75040      5.76858        -0.004438      0.008277      0.023230
     -1.78840      7.09958      2.56527         0.007063     -0.003483     -0.003763
      4.34564      2.27342      4.18710         0.009365     -0.002756     -0.006571
      6.13679     -0.59819      4.83137        -0.005599      0.008250     -0.007241
      4.36229      0.31584      0.54692        -0.002363      0.017229      0.011407
      4.34533      2.75705      7.04748        -0.007131     -0.024073      0.016761
     -1.08418      3.23943      3.59991         0.003843     -0.000368     -0.000105
      2.74801      7.09495      2.54362        -0.005676     -0.002907     -0.013922
     -3.37629      5.85702      4.19019         0.012008     -0.014205      0.018388
      2.44968      4.51058     10.63177        -0.006338      0.035815      0.021871
      2.44422      5.27060      3.65407         0.007955     -0.003600      0.051341
      2.56503      1.17889      3.78343        -0.000443      0.034009      0.042541
      2.23209      3.29851      7.21436         0.031135      0.114419     -0.534019
     -1.41947      7.35007      0.42605        -0.019323     -0.030794      0.009977
     -1.49924      4.49603     10.63609         0.035873     -0.015252     -0.032967
     -1.47355      5.26824      3.65956        -0.003771      0.040378     -0.018735
      6.12408      1.17764      3.76490        -0.004852      0.002184     -0.010895
     -1.26980      3.29544      7.19391        -0.018925      0.006523     -0.046937
      2.41530      7.32453      0.37705         0.015648     -0.006166      0.025353
      0.49123      4.89758      1.10908        -0.005087     -0.018138     -0.020045
      0.49406      2.39809     11.67468        -0.010161     -0.015709     -0.010785
      0.46913     -1.59751     12.27544        -0.009348      0.012314      0.028986
      0.47838      5.56054      8.40622         0.005141      0.041649      0.053835
      4.34654      4.57493      1.21967         0.005707      0.026233     -0.009483
     -3.39733      2.40178     11.75365         0.007149      0.007173      0.001335
      4.34076     -1.60722     12.21625        -0.008922      0.008504      0.032973
     -3.37675      5.61665      8.47755        -0.000707      0.000978      0.005479
 -----------------------------------------------------------------------------------
    total drift:                                0.004747     -0.006491      0.028908
```

## Frequencies at the wave vectors that the supercell holds, in THz

Further known sources of error: the phonons' missing dipole–dipole term.
